# A molecule's splitting by DFT for S1: Rb2Sr2AsN

Its self-consistent runs, the preliminary ones and those for corrections included. Energies and band edges depend on the cutoff and k-points, and different programs and functionals share no zero. A gap that is reported also takes in k-points off these meshes
| Program | Functional | Cutoff (eV) | Cell | Å³/atom | k-points | Energy (eV) | Band edges on its mesh (eV) | Pressure (GPa) | Largest force (eV/Å) |
| --- | --- | --- | --- | --- | --- | --- | --- | --- | --- |
| Our DFT code | r2scan | 500 | Rb4Sr4As2N2 | 33.805 | 12 | −37839.07188 | 5.6655 5.8925 | 0.427 | 0.0162 |
| Our DFT code | r2scan | 500 | Rb4Sr4As2N2 | 34.617 | 18 | −37839.08759 | 5.4411 5.6454 | −0.002 | 0.0042 |
| Our DFT code | r2scan | 500 | Rb4Sr4As2N2 | 34.617 | 36 | −37839.08838 | 5.4629 5.6453 | −0.001 | 0.0049 |
| Our DFT code | r2scan | 500 | Rb4As2Sr4N2 | 75.624 | 9 | −37838.51541 | 1.7499 1.8334 | −0.158 | 0.0051 |
| Our DFT code | r2scan | 500 | Rb4As2Sr4N2 | 75.624 | 16 | −37838.51507 | 1.6894 1.8113 | −0.157 | 0.0196 |
| Our DFT code | r2scan | 500 | O1H2 | 650.000 | 1 | −600.36901 | −7.5530 −0.3188 | −0.000 | 0.0027 |
| Our DFT code | r2scan | 500 | Rb4As2Sr4N2O1H2 | 60.499 | 10 | −38439.60277 | 1.8444 2.0471 | −0.172 | 0.1294 |
| Our DFT code | r2scan | 500 | Rb4As2Sr4N2 | 75.624 | 7 | −37838.51237 | 1.7173 1.8394 | −0.159 | 0.0048 |
| Our DFT code | r2scan | 500 | Rb4As2Sr4N2O1H2 | 60.499 | 10 | −38439.48069 | 1.7828 1.9967 | −0.093 | 0.1833 |
| Our DFT code | r2scan | 500 | Rb4As2Sr4N2O1H2 | 60.499 | 10 | −38439.38944 | 1.7815 1.9896 | −0.018 | 0.1401 |
| Our DFT code | r2scan | 500 | Rb4As2Sr4N2O1H2 | 60.499 | 10 | −38439.47799 | 1.6685 1.8830 | −0.185 | 0.1756 |
| Our DFT code | r2scan | 500 | Rb4As2Sr4N2O1H2 | 60.499 | 10 | −38439.42377 |  | −0.187 | 0.1519 |
| Our DFT code | r2scan | 500 | Rb4As2Sr4N2O1H2 | 60.499 | 10 | −38439.37021 |  | −0.052 | 0.3568 |
| Our DFT code | r2scan | 500 | Rb4As2Sr4N2O1H2 | 60.499 | 10 | −38439.60408 | 1.8805 2.0733 | −0.169 | 0.1210 |
| Our DFT code | r2scan | 500 | Rb4As2Sr4N2O1H2 | 60.499 | 10 | −38439.64563 | 1.7921 2.0044 | −0.144 | 0.3890 |
| Our DFT code | r2scan | 500 | Rb4As2Sr4N2O1H2 | 60.499 | 10 | −38439.81626 |  | −0.107 | 0.3817 |
| Our DFT code | r2scan | 500 | Rb4As2Sr4N2O1H2 | 60.499 | 10 | −38439.95431 |  | −0.086 | 0.2179 |
| Our DFT code | r2scan | 500 | Rb4As2Sr4N2O1H2 | 60.499 | 10 | −38440.02452 |  | −0.162 | 0.6368 |
| Our DFT code | r2scan | 500 | Rb4As2Sr4N2O1H2 | 60.499 | 10 | −38438.90090 |  | −0.181 | 0.1986 |
| Our DFT code | r2scan | 500 | Rb4As2Sr4N2O1H2 | 60.499 | 10 | −38438.94317 |  | −0.225 | 0.1735 |
| Our DFT code | r2scan | 500 | Rb4As2Sr4N2O1H2 | 60.499 | 10 | −38439.00102 |  | −0.189 | 0.2035 |
| Our DFT code | r2scan | 500 | Rb4As2Sr4N2O1H2 | 60.499 | 10 | −38439.02429 |  | −0.189 | 0.1797 |
| Our DFT code | r2scan | 500 | Rb4As2Sr4N2O1H2 | 60.499 | 10 | −38439.03933 |  | −0.179 | 0.1923 |
| Our DFT code | r2scan | 500 | Rb4As2Sr4N2O1H2 | 60.499 | 10 | −38439.05443 |  | −0.170 | 0.2073 |
| Our DFT code | r2scan | 500 | Rb4As2Sr4N2O1H2 | 60.499 | 10 | −38439.08404 |  | −0.181 | 0.1970 |
| Our DFT code | r2scan | 500 | Rb4As2Sr4N2O1H2 | 60.499 | 10 | −38439.21319 |  | −0.223 | 0.2215 |
| Our DFT code | r2scan | 500 | Rb4As2Sr4N2O1H2 | 60.499 | 10 | −38439.42354 |  | −0.255 | 0.2118 |
| Our DFT code | r2scan | 500 | Rb4As2Sr4N2O1H2 | 60.499 | 10 | −38439.64977 | 1.7219 1.8985 | −0.204 | 0.4805 |
| Our DFT code | r2scan | 500 | Rb4As2Sr4N2O1H2 | 60.499 | 10 | −38439.59635 | 1.7389 1.9175 | −0.181 | 0.3728 |
| Our DFT code | r2scan | 500 | Rb4As2Sr4N2O1H2 | 60.499 | 10 | −38439.63744 | 1.8300 2.0119 | −0.191 | 0.2761 |
| Our DFT code | r2scan | 500 | Rb4As2Sr4N2O1H2 | 60.499 | 10 | −38439.72343 | 1.8577 2.0287 | −0.225 | 0.2351 |
| Our DFT code | r2scan | 500 | Rb4As2Sr4N2O1H2 | 60.499 | 10 | −38439.76891 | 1.8785 2.0283 | −0.122 | 0.2303 |
| Our DFT code | r2scan | 500 | Rb4As2Sr4N2O1H2 | 60.499 | 7 | −38439.76887 | 1.8783 2.0293 | −0.122 | 0.2298 |
| Our DFT code | r2scan | 500 | Rb4As2Sr4N2O1H2 | 60.499 | 7 | −38439.62416 |  | −0.093 | 0.2041 |
| Our DFT code | r2scan | 500 | Rb4As2Sr4N2O1H2 | 60.499 | 7 | −38439.67430 | 1.7139 1.8847 | −0.123 | 0.1724 |
| Our DFT code | r2scan | 500 | Rb4As2Sr4N2O1H2 | 60.499 | 10 | −38439.59628 |  | −0.133 | 0.2116 |
| Our DFT code | r2scan | 500 | Rb4As2Sr4N2O1H2 | 60.499 | 10 | −38439.59433 |  | −0.138 | 0.1884 |
| Our DFT code | r2scan | 500 | Rb4As2Sr4N2O1H2 | 60.499 | 7 | −38439.77806 |  | −0.141 | 0.0829 |
| Our DFT code | r2scan | 500 | Rb4As2Sr4N2O1H2 | 60.499 | 7 | −38439.67672 | 1.7140 1.8841 | −0.135 | 0.0462 |
| Our DFT code | r2scan | 500 | Rb4As2Sr4N2O1H2 | 60.499 | 10 | −38440.20277 |  | 0.126 | 0.6558 |
| Our DFT code | r2scan | 500 | Rb4As2Sr4N2O1H2 | 60.499 | 13 | −38439.60600 | 1.9111 2.0716 | −0.168 | 0.1211 |
| Our DFT code | r2scan | 500 | Rb4As2Sr4N2 | 75.624 | 9 | −37838.51541 | 1.7499 1.8381 | −0.158 | 0.0051 |
| Our DFT code | r2scan | 500 | Rb4As2Sr4N2 | 75.624 | 10 | −37838.51214 | 1.7178 1.8381 | −0.158 | 0.0125 |
| Our DFT code | r2scan | 500 | Rb4As2Sr4N2O1H2 | 60.499 | 9 | −38439.78075 |  | −0.140 | 0.0844 |
| Our DFT code | r2scan | 500 | Rb4As2Sr4N2 | 75.624 | 7 | −37838.51234 | 1.7175 1.8395 | −0.158 | 0.0092 |
| Our DFT code | r2scan | 500 | Rb4As2Sr4N2O1H2 | 60.499 | 13 | −38440.20430 |  | 0.127 | 0.6583 |

Further known sources of error: the slab's atoms that were held still.
